# A search under pressure: KRbAgSn3F9

DFT here is VASP in r²SCAN+rVV10.

P1 at 3.5 GPa, as DFT relaxed it:
P-1; a 7.364, b 7.616, c 10.202, α 81.4, β 71.8, γ 61.7
K 2i 0.211 0.068 0.081
Rb 2i 0.223 0.566 0.101
Ag 2i 0.384 0.915 0.463
Sn 2i 0.017 0.255 0.501
Sn 2i 0.620 0.642 0.270
Sn 2i 0.358 0.885 0.730
F 2i 0.264 0.615 0.545
F 2i 0.417 0.165 0.182
F 2i 0.199 0.175 0.823
F 2i 0.872 0.162 0.687
F 2i 0.543 0.730 0.089
F 2i 0.171 0.856 0.910
F 2i 0.037 0.525 0.375
F 2i 0.903 0.433 0.168
F 2i 0.492 0.563 0.742
Rb has 10 F at 2.68–3.16 Å; K has 8 F at 2.49–2.92 Å; Ag has 3 F at 2.76–3.21 Å; Sn has 4 F at 1.97–2.30 Å; Ag–Sn contacts of 2.62–2.67 Å.

VASP's OSZICAR for P1 at 3.5 GPa, and the stress from its OUTCAR, to which the script adds a correction for the finite basis (the Pulay stress):
       N       E                     dE             d eps       ncg     rms          rms(c)
DAV:   1    -0.360929614612E+03   -0.36093E+03   -0.53251E+01 16184   0.109E+02    0.665E+01
DAV:   2    -0.356913769792E+03    0.40158E+01   -0.14279E+01 17376   0.848E+01    0.547E+01
DAV:   3    -0.357295883934E+03   -0.38211E+00   -0.58315E+00 17888   0.265E+01    0.586E+00
DAV:   4    -0.356964862000E+03    0.33102E+00   -0.19573E+00 17504   0.235E+01    0.961E+00
DAV:   5    -0.356992724784E+03   -0.27863E-01   -0.29850E-01 18512   0.478E+00    0.632E+00
DAV:   6    -0.356989228398E+03    0.34964E-02   -0.79265E-02 18480   0.432E+00    0.688E+00
DAV:   7    -0.356990367461E+03   -0.11391E-02   -0.25864E-02 18512   0.122E+00    0.394E+00
DAV:   8    -0.356990010311E+03    0.35715E-03   -0.76800E-03 18512   0.858E-01    0.110E+00
DAV:   9    -0.356990344643E+03   -0.33433E-03   -0.36686E-03 18512   0.426E-01    0.795E-01
DAV:  10    -0.356990542637E+03   -0.19799E-03   -0.18916E-03 18512   0.282E-01    0.638E-01
DAV:  11    -0.356990646387E+03   -0.10375E-03   -0.11710E-03 18008   0.197E-01    0.111E-01
DAV:  12    -0.356990710985E+03   -0.64598E-04   -0.68457E-04 15056   0.160E-01    0.484E-02
DAV:  13    -0.356990763777E+03   -0.52793E-04   -0.43294E-04 13136   0.121E-01    0.873E-02
DAV:  14    -0.356990795986E+03   -0.32208E-04   -0.27513E-04 12344   0.106E-01    0.422E-02
DAV:  15    -0.356990817495E+03   -0.21510E-04   -0.16829E-04 11912   0.790E-02    0.241E-02
DAV:  16    -0.356990826441E+03   -0.89458E-05   -0.10299E-04 10832   0.673E-02    0.320E-02
DAV:  17    -0.356990832864E+03   -0.64229E-05   -0.66099E-05 10448   0.546E-02
   1 F= -.35699083E+03 E0= -.35699083E+03  d E =-.317111E-73
  in kB      32.56321    31.97323    32.44281     0.05804    -0.32151    -0.34357
  external pressure =       32.33 kB  Pullay stress =        0.00 kB

P2 at 3.5 GPa, as DFT relaxed it:
P1; a 7.357, b 7.589, c 10.207, α 81.0, β 71.3, γ 61.9
K 0.164 0.459 0.029
K 0.168 0.949 0.059
Rb 0.618 0.576 0.243
Rb 0.594 0.078 0.224
Ag 0.756 0.939 0.603
Ag 0.995 0.102 0.679
Sn 0.389 0.278 0.648
Sn 0.009 0.663 0.413
Sn 0.735 0.899 0.870
Sn 0.364 0.765 0.644
Sn 0.037 0.140 0.408
Sn 0.757 0.375 0.873
F 0.638 0.643 0.698
F 0.795 0.184 0.340
F 0.567 0.194 0.959
F 0.244 0.188 0.838
F 0.957 0.852 0.961
F 0.958 0.724 0.224
F 0.197 0.850 0.314
F 0.546 0.868 0.050
F 0.423 0.544 0.520
F 0.104 0.423 0.609
F 0.293 0.444 0.326
F 0.871 0.577 0.891
F 0.340 0.498 0.771
F 0.831 0.282 0.055
F 0.885 0.463 0.413
F 0.183 0.194 0.218
F 0.472 0.578 0.979
F 0.523 0.848 0.458
Rb has 8 or 10 F at 2.60–3.20 Å; K has 8 F at 2.51–2.84 Å; Ag has 3 or 4 F at 2.71–3.37 Å; Sn has 4 F at 1.98–2.33 Å; Ag–Sn contacts of 2.63–2.68 Å.

VASP's OSZICAR for P2 at 3.5 GPa, and the stress from its OUTCAR, to which the script adds a correction for the finite basis (the Pulay stress):
       N       E                     dE             d eps       ncg     rms          rms(c)
DAV:   1    -0.356902772632E+03   -0.35690E+03   -0.62643E+00 16176   0.302E+01    0.381E+01
DAV:   2    -0.356922697094E+03   -0.19924E-01   -0.90994E-01 18288   0.997E+00    0.259E+01
DAV:   3    -0.356947113212E+03   -0.24416E-01   -0.35410E-01 18512   0.575E+00    0.110E+01
DAV:   4    -0.356932778314E+03    0.14335E-01   -0.11516E-01 18512   0.493E+00    0.403E+00
DAV:   5    -0.356935072651E+03   -0.22943E-02   -0.30126E-02 18496   0.133E+00    0.188E+00
DAV:   6    -0.356935521200E+03   -0.44855E-03   -0.93524E-03 18512   0.873E-01    0.191E+00
DAV:   7    -0.356935367798E+03    0.15340E-03   -0.42490E-03 18488   0.432E-01    0.102E-01
DAV:   8    -0.356935500157E+03   -0.13236E-03   -0.23131E-03 18512   0.321E-01    0.293E-01
DAV:   9    -0.356935685193E+03   -0.18504E-03   -0.13861E-03 18512   0.241E-01    0.479E-01
DAV:  10    -0.356935725604E+03   -0.40411E-04   -0.84678E-04 17384   0.172E-01    0.244E-01
DAV:  11    -0.356935766798E+03   -0.41194E-04   -0.52790E-04 15752   0.136E-01    0.414E-02
DAV:  12    -0.356935803202E+03   -0.36404E-04   -0.30603E-04 12584   0.110E-01    0.873E-02
DAV:  13    -0.356935823701E+03   -0.20498E-04   -0.19824E-04 12224   0.855E-02    0.323E-02
DAV:  14    -0.356935838862E+03   -0.15161E-04   -0.12293E-04 11328   0.725E-02    0.367E-02
DAV:  15    -0.356935845486E+03   -0.66242E-05   -0.80523E-05 10640   0.576E-02
   1 F= -.35693585E+03 E0= -.35693585E+03  d E =-.428731E-11
  in kB      33.08624    32.83447    33.37692     0.01522    -0.44836     0.00299
  external pressure =       33.10 kB  Pullay stress =        0.00 kB

P3 at 3.5 GPa, as DFT relaxed it:
P1; a 7.388, b 7.597, c 10.239, α 80.9, β 71.1, γ 61.8
K 0.159 0.461 0.032
K 0.589 0.086 0.223
Rb 0.610 0.577 0.247
Rb 0.165 0.955 0.058
Ag 0.759 0.939 0.605
Ag 0.997 0.109 0.676
Sn 0.391 0.281 0.646
Sn 0.000 0.663 0.412
Sn 0.730 0.894 0.873
Sn 0.363 0.770 0.641
Sn 0.027 0.137 0.409
Sn 0.749 0.373 0.872
F 0.642 0.633 0.688
F 0.801 0.177 0.327
F 0.562 0.192 0.961
F 0.238 0.197 0.833
F 0.961 0.845 0.951
F 0.938 0.735 0.227
F 0.191 0.846 0.320
F 0.558 0.866 0.060
F 0.414 0.550 0.519
F 0.111 0.413 0.602
F 0.286 0.450 0.318
F 0.865 0.572 0.892
F 0.334 0.502 0.769
F 0.804 0.289 0.058
F 0.880 0.460 0.409
F 0.196 0.188 0.226
F 0.466 0.583 0.970
F 0.514 0.859 0.453
Rb has 8 or 9 F at 2.59–3.11 Å; K has 8 F at 2.54–2.81 Å; Ag has 3 F at 2.73–3.20 Å; Sn has 4 F at 1.97–2.33 Å; Ag–Sn contacts of 2.62–2.69 Å.

VASP's OSZICAR for P3 at 3.5 GPa, and the stress from its OUTCAR, to which the script adds a correction for the finite basis (the Pulay stress):
       N       E                     dE             d eps       ncg     rms          rms(c)
DAV:   1    -0.357890135952E+03   -0.35789E+03   -0.22686E+01 17392   0.603E+01    0.880E+01
DAV:   2    -0.356880732345E+03    0.10094E+01   -0.46242E+00 17520   0.419E+01    0.581E+01
DAV:   3    -0.357026540736E+03   -0.14581E+00   -0.20504E+00 18208   0.159E+01    0.583E+00
DAV:   4    -0.356919523183E+03    0.10702E+00   -0.79865E-01 17832   0.152E+01    0.810E+00
DAV:   5    -0.356929201749E+03   -0.96786E-02   -0.12539E-01 18512   0.288E+00    0.869E+00
DAV:   6    -0.356932419439E+03   -0.32177E-02   -0.54718E-02 18512   0.178E+00    0.943E+00
DAV:   7    -0.356932975199E+03   -0.55576E-03   -0.22063E-02 18512   0.102E+00    0.602E+00
DAV:   8    -0.356933023310E+03   -0.48111E-04   -0.67324E-03 18512   0.478E-01    0.493E+00
DAV:   9    -0.356932499116E+03    0.52419E-03   -0.38629E-03 18368   0.476E-01    0.101E+00
DAV:  10    -0.356932582603E+03   -0.83487E-04   -0.15371E-03 18512   0.246E-01    0.626E-02
DAV:  11    -0.356932666982E+03   -0.84379E-04   -0.85092E-04 16760   0.175E-01    0.115E-01
DAV:  12    -0.356932726535E+03   -0.59553E-04   -0.51424E-04 13424   0.120E-01    0.183E-01
DAV:  13    -0.356932771271E+03   -0.44736E-04   -0.33928E-04 12840   0.116E-01    0.436E-02
DAV:  14    -0.356932807664E+03   -0.36393E-04   -0.21739E-04 11672   0.804E-02    0.120E-02
DAV:  15    -0.356932822739E+03   -0.15075E-04   -0.14062E-04 11600   0.745E-02    0.226E-02
DAV:  16    -0.356932830652E+03   -0.79135E-05   -0.85166E-05 10496   0.547E-02
   1 F= -.35693283E+03 E0= -.35693283E+03  d E =-.300191E-17
  in kB      31.51354    31.21683    31.79398     0.15195    -0.22127    -0.06188
  external pressure =       31.51 kB  Pullay stress =        0.00 kB

Sn at 3.5 GPa, as DFT relaxed it:
I41/amd (origin choice 1); a 5.706, b 5.706, c 3.175, α 90.0, β 90.0, γ 90.0
Sn 4a 0.000 0.000 0.000
Sn has 6 neighbours at 2.96–3.17 Å.

VASP's OSZICAR for Sn at 3.5 GPa, and the stress from its OUTCAR, to which the script adds a correction for the finite basis (the Pulay stress):
       N       E                     dE             d eps       ncg     rms          rms(c)
DAV:   1    -0.484327833980E+02   -0.48433E+02   -0.88878E-01 19576   0.177E+01    0.964E-01
DAV:   2    -0.484388241984E+02   -0.60408E-02   -0.26568E-02 19984   0.454E+00    0.746E-01
DAV:   3    -0.484439294746E+02   -0.51053E-02   -0.13870E-02 17160   0.316E+00    0.115E-01
DAV:   4    -0.484438902913E+02    0.39183E-04   -0.91970E-04 16824   0.152E+00    0.549E-02
DAV:   5    -0.484438150913E+02    0.75200E-04   -0.35082E-04 17800   0.178E-01    0.255E-02
DAV:   6    -0.484438125587E+02    0.25326E-05   -0.30303E-05 13400   0.693E-02    0.647E-03
DAV:   7    -0.484437915330E+02    0.21026E-04   -0.32929E-06 13076   0.515E-02    0.131E-03
DAV:   8    -0.484438025689E+02   -0.11036E-04   -0.60011E-07  8864   0.309E-02    0.179E-03
DAV:   9    -0.484438010914E+02    0.14775E-05   -0.21717E-07  7456   0.145E-02    0.258E-04
DAV:  10    -0.484438012338E+02   -0.14242E-06   -0.19069E-07  7440   0.177E-02
   1 F= -.48443801E+02 E0= -.48441665E+02  d E =-.427168E-02
  in kB      38.18366    38.18366    20.66989     0.00000    -0.00000     0.00000
  external pressure =       32.35 kB  Pullay stress =        0.00 kB

Ag3Sn at 3.5 GPa, as DFT relaxed it:
Pmmn (origin choice 1); a 4.663, b 6.036, c 5.094, α 90.0, β 90.0, γ 90.0
Ag 2b 0.500 0.000 0.675
Ag 4e 0.000 0.250 0.835
Sn 2a 0.000 0.000 0.331
Ag has 12 neighbours at 2.88–3.02 Å; Sn has 12 neighbours at 2.90–3.02 Å.

VASP's OSZICAR for Ag3Sn at 3.5 GPa, and the stress from its OUTCAR, to which the script adds a correction for the finite basis (the Pulay stress):
       N       E                     dE             d eps       ncg     rms          rms(c)
DAV:   1    -0.161127328756E+03   -0.16113E+03   -0.29740E+00 18624   0.197E+01    0.152E+00
DAV:   2    -0.161132409734E+03   -0.50810E-02   -0.29455E-01 21392   0.663E+00    0.107E+00
DAV:   3    -0.161132238265E+03    0.17147E-03   -0.27794E-02 18896   0.157E+00    0.353E-01
DAV:   4    -0.161132696748E+03   -0.45848E-03   -0.58224E-03 20656   0.943E-01    0.904E-02
DAV:   5    -0.161132692132E+03    0.46152E-05   -0.55651E-04 19896   0.269E-01    0.390E-02
DAV:   6    -0.161132692206E+03   -0.73447E-07   -0.11740E-04 20552   0.140E-01    0.124E-02
DAV:   7    -0.161132679394E+03    0.12812E-04   -0.12282E-05 10736   0.385E-02    0.385E-03
DAV:   8    -0.161132675650E+03    0.37436E-05   -0.31429E-06  8464   0.365E-02    0.146E-03
DAV:   9    -0.161132675578E+03    0.72352E-07   -0.11081E-06  7352   0.260E-02
   1 F= -.16113268E+03 E0= -.16112553E+03  d E =-.142982E-01
  in kB      41.84788    12.15029    27.01549     0.00000     0.00000     0.00000
  external pressure =       27.00 kB  Pullay stress =        0.00 kB

SnF2 at 3.5 GPa, as DFT relaxed it:
Pbcn; a 7.062, b 4.849, c 5.175, α 90.0, β 90.0, γ 90.0
Sn 4c 0.000 0.760 0.250
F 8d 0.343 0.919 0.406
Sn has 4 F at 2.15–2.27 Å.

VASP's OSZICAR for SnF2 at 3.5 GPa, and the stress from its OUTCAR, to which the script adds a correction for the finite basis (the Pulay stress):
       N       E                     dE             d eps       ncg     rms          rms(c)
DAV:   1    -0.148806028996E+03   -0.14881E+03   -0.26332E+00  7568   0.311E+01    0.133E+00
DAV:   2    -0.148839543287E+03   -0.33514E-01   -0.32774E-01  7992   0.741E+00    0.977E-01
DAV:   3    -0.148860743992E+03   -0.21201E-01   -0.11035E-01  7968   0.536E+00    0.490E-01
DAV:   4    -0.148859190356E+03    0.15536E-02   -0.14948E-02  7872   0.291E+00    0.364E-01
DAV:   5    -0.148859815571E+03   -0.62522E-03   -0.15695E-02  7800   0.127E+00    0.236E-01
DAV:   6    -0.148859691254E+03    0.12432E-03   -0.25379E-03  7680   0.106E+00    0.512E-02
DAV:   7    -0.148859502186E+03    0.18907E-03   -0.51810E-04  7544   0.294E-01    0.224E-02
DAV:   8    -0.148859301061E+03    0.20112E-03   -0.84866E-05  5592   0.102E-01    0.526E-03
DAV:   9    -0.148859297214E+03    0.38467E-05   -0.58827E-06  3512   0.498E-02    0.260E-03
DAV:  10    -0.148859308663E+03   -0.11449E-04   -0.26731E-06  2856   0.397E-02    0.652E-04
DAV:  11    -0.148859305807E+03    0.28562E-05   -0.21308E-06  2808   0.353E-02
   1 F= -.14885931E+03 E0= -.14885931E+03  d E =-.523572E-11
  in kB      31.02217    30.60700    30.69368     0.00000    -0.00000     0.00000
  external pressure =       30.77 kB  Pullay stress =        0.00 kB

K2SnF6 at 3.5 GPa, as DFT relaxed it:
P-3m1; a 5.681, b 5.681, c 4.402, α 90.0, β 90.0, γ 120.0
K 2d 0.667 0.333 0.285
Sn 1a 0.000 0.000 0.000
F 6i 0.168 0.832 0.240
K has 12 F at 2.65–2.85 Å; Sn has 6 F at 1.96 Å.

VASP's OSZICAR for K2SnF6 at 3.5 GPa, and the stress from its OUTCAR, to which the script adds a correction for the finite basis (the Pulay stress):
       N       E                     dE             d eps       ncg     rms          rms(c)
DAV:   1    -0.846469195963E+02   -0.84647E+02   -0.16907E+00  3696   0.227E+01    0.174E+00
DAV:   2    -0.846412417680E+02    0.56778E-02   -0.67717E-02  3920   0.249E+00    0.128E+00
DAV:   3    -0.846398346919E+02    0.14071E-02   -0.13348E-02  4592   0.250E+00    0.314E-01
DAV:   4    -0.846399091367E+02   -0.74445E-04   -0.14549E-03  4224   0.603E-01    0.226E-01
DAV:   5    -0.846399373021E+02   -0.28165E-04   -0.11581E-04  4320   0.120E-01    0.652E-02
DAV:   6    -0.846399296677E+02    0.76344E-05   -0.19106E-05  4208   0.900E-02    0.255E-02
DAV:   7    -0.846399333660E+02   -0.36983E-05   -0.68715E-07  2112   0.249E-02    0.114E-02
DAV:   8    -0.846399302088E+02    0.31571E-05   -0.56986E-07  2128   0.107E-02    0.264E-03
DAV:   9    -0.846399300779E+02    0.13090E-06   -0.18137E-07  2112   0.807E-03
   1 F= -.84639930E+02 E0= -.84639930E+02  d E =-.577337E-16
  in kB      32.50461    32.50461    32.37835     0.00000    -0.00000     0.00000
  external pressure =       32.46 kB  Pullay stress =        0.00 kB

Rb2SnF6 at 3.5 GPa, as DFT relaxed it:
P-3m1; a 5.849, b 5.849, c 4.561, α 90.0, β 90.0, γ 120.0
Rb 2d 0.667 0.333 0.788
Sn 1b 0.000 0.000 0.500
F 6i 0.675 0.837 0.735
Rb has 12 F at 2.78–2.95 Å; Sn has 6 F at 1.97 Å.

VASP's OSZICAR for Rb2SnF6 at 3.5 GPa, and the stress from its OUTCAR, to which the script adds a correction for the finite basis (the Pulay stress):
       N       E                     dE             d eps       ncg     rms          rms(c)
DAV:   1    -0.100192831211E+03   -0.10019E+03   -0.19099E+00  3432   0.206E+01    0.410E+01
DAV:   2    -0.100158925367E+03    0.33906E-01   -0.25441E-01  3648   0.987E+00    0.246E+01
DAV:   3    -0.100156368233E+03    0.25571E-02   -0.12137E-01  3696   0.413E+00    0.862E+00
DAV:   4    -0.100151848494E+03    0.45197E-02   -0.33785E-02  3520   0.313E+00    0.206E+00
DAV:   5    -0.100152653608E+03   -0.80511E-03   -0.41552E-03  3472   0.910E-01    0.339E+00
DAV:   6    -0.100152424665E+03    0.22894E-03   -0.29416E-03  3824   0.497E-01    0.122E+00
DAV:   7    -0.100152424796E+03   -0.13079E-06   -0.30926E-04  3276   0.182E-01    0.585E-01
DAV:   8    -0.100152424408E+03    0.38744E-06   -0.65166E-05  2912   0.557E-02    0.244E-01
DAV:   9    -0.100152424313E+03    0.95428E-07   -0.83090E-06  2248   0.299E-02
   1 F= -.10015242E+03 E0= -.10015242E+03  d E =-.124059E-23
  in kB      32.25083    32.25083    32.22245    -0.00000     0.00000    -0.00000
  external pressure =       32.24 kB  Pullay stress =        0.00 kB
